# Excerpts of the DFT runs: In3Ag3N4O16

Calculated with VASP (r²SCAN+rVV10).

The nominal charges in In3Ag3N4O16 are In +3, Ag +1, N +5 and O -2.

VASP, the last line of OSZICAR for every state that had DFT:
polymorph S7, state S7, 52 atoms: 1 F= -.53966044E+03 E0= -.53966044E+03  d E =-.273900E-85
    E0 / atoms = -539.66044 / 52 = -10.37809 eV
polymorph S10, state S10, 26 atoms: 1 F= -.26979247E+03 E0= -.26979247E+03  d E =-.824586E-12
    E0 / atoms = -269.79247 / 26 = -10.37663 eV
polymorph S8, state S8, 52 atoms: 1 F= -.53954687E+03 E0= -.53954687E+03  d E =-.625640E-22
    E0 / atoms = -539.54687 / 52 = -10.37590 eV
polymorph S4, state S4, 52 atoms: 1 F= -.53954441E+03 E0= -.53954441E+03  d E =-.587240E-25
    E0 / atoms = -539.54441 / 52 = -10.37585 eV
polymorph S3, state S3, 52 atoms: 1 F= -.53953474E+03 E0= -.53953474E+03  d E =-.289360E-25
    E0 / atoms = -539.53474 / 52 = -10.37567 eV
polymorph S2, state S2, 52 atoms: 1 F= -.53951241E+03 E0= -.53951241E+03  d E =-.538751E-83
    E0 / atoms = -539.51241 / 52 = -10.37524 eV
polymorph S5, state S5, 52 atoms: 1 F= -.53946680E+03 E0= -.53946680E+03  d E =-.114633E-19
    E0 / atoms = -539.46680 / 52 = -10.37436 eV
polymorph S6, state S6, 52 atoms: 1 F= -.53944317E+03 E0= -.53944317E+03  d E =-.538588E-20
    E0 / atoms = -539.44317 / 52 = -10.37391 eV
polymorph S1, state S1, 52 atoms: 1 F= -.53942708E+03 E0= -.53942708E+03  d E =-.240706E-56
    E0 / atoms = -539.42708 / 52 = -10.37360 eV
polymorph S23, state S23, 52 atoms: 1 F= -.53931674E+03 E0= -.53931674E+03  d E =-.354079E-26
    E0 / atoms = -539.31674 / 52 = -10.37148 eV

VASP's OSZICAR for state S10:
       N       E                     dE             d eps       ncg     rms          rms(c)
DAV:   1    -0.269820113767E+03   -0.26982E+03   -0.49505E+00 15872   0.228E+01    0.303E+00
DAV:   2    -0.269784981157E+03    0.35133E-01   -0.50796E-01 17224   0.897E+00    0.256E+00
DAV:   3    -0.269791624754E+03   -0.66436E-02   -0.11452E-01 17448   0.341E+00    0.200E+00
DAV:   4    -0.269796682297E+03   -0.50575E-02   -0.35393E-02 17184   0.329E+00    0.498E-01
DAV:   5    -0.269792021245E+03    0.46611E-02   -0.13412E-02 17200   0.185E+00    0.310E-01
DAV:   6    -0.269792485817E+03   -0.46457E-03   -0.41360E-03 17464   0.648E-01    0.850E-02
DAV:   7    -0.269792477073E+03    0.87441E-05   -0.43394E-04 15984   0.283E-01    0.457E-02
DAV:   8    -0.269792466406E+03    0.10667E-04   -0.68882E-05 11016   0.127E-01    0.717E-03
DAV:   9    -0.269792468765E+03   -0.23590E-05   -0.51105E-05 11528   0.757E-02
   1 F= -.26979247E+03 E0= -.26979247E+03  d E =-.824586E-12

VASP's OUTCAR for state S10, positions and forces, with the atoms in the order N N N N O O O O O O O O O O O O O O O O Ag Ag Ag In In In:
 POSITION                                       TOTAL-FORCE (eV/Angst)
 -----------------------------------------------------------------------------------
      0.17884      7.48093      2.44786         0.002990     -0.012269     -0.004850
      2.73642      3.60076      0.09406         0.003616     -0.005409      0.010415
     -2.24378      7.78426      8.73015        -0.001919      0.006828     -0.002718
      0.02762      2.20241      3.88186         0.007973     -0.004589      0.010182
     -1.67771      2.59554      9.26741        -0.012864      0.009733      0.005315
      1.36203      1.64236      6.58560        -0.003505     -0.004286      0.001825
      0.64382      2.46032      2.83431         0.005930     -0.004401     -0.034445
     -0.18337      8.36197      5.98607        -0.001806      0.005732      0.000282
     -0.07560      8.70272      2.45005        -0.000543      0.011448      0.002120
     -0.31357      1.02957      4.12861        -0.038007     -0.004684     -0.003205
     -0.71828      4.76823      0.64459        -0.002274     -0.011942      0.007770
      2.17540      2.66151      0.68975         0.009992      0.009443     -0.022462
     -0.44252     -0.27732      8.55852        -0.009320     -0.001465     -0.000864
     -2.81946      7.41319      9.77845         0.000077      0.002009      0.005222
     -0.24358      4.62394      7.29533         0.005374     -0.003102     -0.004175
      0.91533      6.97862      1.57287        -0.004762     -0.007696     -0.006267
     -0.25946      3.15177      4.67313         0.018256      0.001339      0.022947
      1.46944      5.35954      5.18518        -0.002273      0.003879      0.009628
     -1.91276      6.91259      7.88761         0.011625     -0.012290     -0.010957
     -0.30716      6.73463      3.34564         0.003145      0.005827      0.001384
      1.45168      4.78261      2.81861        -0.003286      0.004945     -0.009460
     -0.67789      5.16709      9.49003        -0.002638      0.005768      0.013411
     -0.22851      0.63933      1.13669         0.007804      0.002317      0.008642
     -0.22238      6.35404      5.83037         0.000404     -0.010093     -0.002784
      1.44829      3.65380      6.55828         0.003567      0.011898      0.003093
     -0.32464      0.36138      6.32643         0.002444      0.001061     -0.000049
 -----------------------------------------------------------------------------------
    total drift:                                0.001204     -0.008331     -0.003862
